# Thermodynamic integration for F1-1: Sr3Y13Al4

Its self-consistent runs, the preliminary ones and those for corrections included. Energies and band edges depend on the cutoff and k-points, and different programs and functionals share no zero
| Program | Functional | Cutoff (eV) | Cell | Å³/atom | k-points | Energy (eV) | Pressure (GPa) | Largest force (eV/Å) |
| --- | --- | --- | --- | --- | --- | --- | --- | --- |
| VASP | r2scan+rvv10 | 600 | Sr3Y13Al4 | 31.750 | 28 | −348.94625 | 0.003 | 0.0603 |
| VASP | r2scan+rvv10 | 600 | Sr6Y26Al8 | 32.606 | 11 | −694.78865 | −0.532 | 1.5752 |
| VASP | r2scan+rvv10 | 600 | Sr6Y26Al8 | 32.962 | 11 | −690.39918 | 0.374 | 1.9842 |
| VASP | r2scan+rvv10 | 600 | Sr6Y26Al8 | 40.420 | 11 | −672.78721 | −2.379 | 3.8002 |
| VASP | r2scan+rvv10 | 600 | Sr6Y26Al8 | 36.303 | 11 | −683.17592 | −1.296 | 2.1756 |
| VASP | r2scan+rvv10 | 600 | Sr6Y26Al8 | 34.525 | 11 | −686.83601 | −0.824 | 2.3049 |
| VASP | r2scan+rvv10 | 600 | Sr6Y26Al8 | 37.662 | 11 | −672.48148 | −1.605 | 3.8088 |
| VASP | r2scan+rvv10 | 600 | Sr6Y26Al8 | 36.394 | 11 | −679.70023 | −1.747 | 3.1934 |
| VASP | r2scan+rvv10 | 600 | Sr6Y26Al8 | 33.901 | 11 | −691.16843 | −0.811 | 1.8976 |
| VASP | r2scan+rvv10 | 600 | Sr6Y26Al8 | 39.796 | 11 | −663.27836 | −0.968 | 4.8421 |
| VASP | r2scan+rvv10 | 600 | Sr6Y26Al8 | 43.408 | 11 | −661.32372 | −1.947 | 3.6481 |
| VASP | r2scan+rvv10 | 600 | Sr6Y26Al8 | 38.505 | 11 | −666.03150 | −1.119 | 3.4776 |
| VASP | r2scan+rvv10 | 600 | Sr6Y26Al8 | 38.219 | 11 | −677.81505 | −1.355 | 3.1950 |
| VASP | r2scan+rvv10 | 600 | Sr6Y26Al8 | 32.108 | 11 | −694.09054 | 0.076 | 2.2515 |
